# A shear to the peak of the stress for S3: AlAsXeO5

Its self-consistent runs, the preliminary ones and those for corrections included. Energies and band edges depend on the cutoff and k-points, and different programs and functionals share no zero. A gap that is reported also takes in k-points off these meshes
| Program | Functional | Cutoff (eV) | Cell | Å³/atom | k-points | Energy (eV) | Band edges on its mesh (eV) | Pressure (GPa) | Largest force (eV/Å) |
| --- | --- | --- | --- | --- | --- | --- | --- | --- | --- |
| Our DFT code | r2scan+rvv10 (spin) | 500 | Al2As2Xe2O10 | 20.625 | 8 | −27312.21269 | 0.3327 2.7398 | 0.064 | 0.0472 |
| Our DFT code | r2scan+rvv10 (spin) | 500 | Al2As2Xe2O10 | 20.750 | 8 | −27312.21305 | 0.2699 2.6930 | 0.000 | 0.0008 |
| Our DFT code | r2scan+rvv10 (spin) | 500 | Al2As2Xe2O10 | 20.750 | 16 | −27312.21315 | 0.2691 2.6950 | 0.000 | 0.0008 |
| Our DFT code | r2scan+rvv10 (spin) | 500 | Al2As2Xe2O10 | 20.750 | 31 | −27312.21241 | 0.2754 2.6934 | 0.002 | 0.0007 |
| Our DFT code | r2scan+rvv10 (spin) | 500 | Al2As2Xe2O10 | 20.958 | 31 | −27312.20096 | 0.1684 2.6735 | −0.578 | 0.0007 |
| Our DFT code | r2scan+rvv10 (spin) | 500 | Al2As2Xe2O10 | 20.958 | 31 | −27312.20095 | 0.1675 2.6698 | −0.578 | 0.0006 |
| Our DFT code | r2scan+rvv10 (spin) | 500 | Al2As2Xe2O10 | 20.958 | 31 | −27312.21182 | 0.1696 2.6091 | −0.044 | 0.0012 |
| Our DFT code | r2scan+rvv10 (spin) | 500 | Al2As2Xe2O10 | 20.750 | 31 | −27312.20976 | 0.2756 2.6901 | 0.001 | 0.0002 |
| Our DFT code | r2scan+rvv10 (spin) | 500 | Al2As2Xe2O10 | 20.750 | 31 | −27312.21194 | 0.2783 2.6937 | 0.004 | 0.0019 |
| Our DFT code | r2scan+rvv10 (spin) | 500 | Al2As2Xe2O10 | 20.750 | 31 | −27312.20107 | 0.3287 2.6947 | 0.039 | 0.0002 |
| Our DFT code | r2scan+rvv10 (spin) | 500 | Al2As2Xe2O10 | 20.984 | 31 | −27312.20203 | 0.2005 2.5979 | −0.002 | 0.0013 |
| Our DFT code | r2scan+rvv10 (spin) | 500 | Al2As2Xe2O10 | 20.967 | 31 | −27312.20204 | 0.2093 2.6048 | −0.001 | 0.0017 |
| Our DFT code | r2scan+rvv10 (spin) | 500 | Al2As2Xe2O10 | 21.255 | 31 | −27312.18230 | 0.1256 2.4901 | 0.046 | 0.0004 |
| Our DFT code | r2scan+rvv10 (spin) | 500 | Al2As2Xe2O10 | 21.504 | 31 | −27312.18644 | −0.0335 2.3920 | −0.005 | 0.0005 |
| Our DFT code | r2scan+rvv10 (spin) | 500 | Al2As2Xe2O10 | 21.453 | 31 | −27312.18695 | −0.0144 2.4121 | 0.002 | 0.0003 |
| Our DFT code | r2scan+rvv10 (spin) | 500 | Al2As2Xe2O10 | 21.436 | 31 | −27312.18697 | −0.0065 2.4193 | 0.001 | 0.0011 |
| Our DFT code | r2scan+rvv10 (spin) | 500 | Al2As2Xe2O10 | 20.858 | 31 | −27312.20851 | 0.2409 2.6493 | −0.003 | 0.0019 |
| Our DFT code | r2scan+rvv10 (spin) | 500 | Al2As2Xe2O10 | 20.841 | 31 | −27312.20854 | 0.2507 2.6558 | −0.003 | 0.0013 |
| Our DFT code | r2scan+rvv10 (spin) | 500 | Al2As2Xe2O10 | 21.111 | 31 | −27312.19155 | 0.1740 2.5474 | 0.021 | 0.0019 |
| Our DFT code | r2scan+rvv10 (spin) | 500 | Al2As2Xe2O10 | 21.231 | 31 | −27312.19219 | 0.1033 2.4988 | 0.001 | 0.0013 |
| Our DFT code | r2scan+rvv10 (spin) | 500 | Al2As2Xe2O10 | 21.243 | 31 | −27312.19228 | 0.0934 2.4940 | 0.001 | 0.0020 |
| Our DFT code | r2scan+rvv10 (spin) | 500 | Al2As2Xe2O10 | 21.243 | 31 | −27312.19228 | 0.0927 2.4943 | 0.001 | 0.0004 |
| Our DFT code | r2scan+rvv10 (spin) | 500 | Al2As2Xe2O10 | 20.904 | 31 | −27312.20554 | 0.2297 2.6305 | −0.002 | 0.0004 |
| Our DFT code | r2scan+rvv10 (spin) | 500 | Al2As2Xe2O10 | 21.105 | 31 | −27312.19695 | 0.1534 2.5494 | −0.001 | 0.0012 |
| Our DFT code | r2scan+rvv10 (spin) | 500 | Al2As2Xe2O10 | 21.100 | 31 | −27312.19697 | 0.1579 2.5518 | −0.002 | 0.0010 |
